# The removal of an element for S79: NaFeCuO2

Its self-consistent runs, the preliminary ones and those for corrections included. Energies and band edges depend on the program, functional, cutoff and k-points
| Program | Functional | Cutoff (eV) | Cell | Å³/atom | k-points | Energy (eV) | Pressure (GPa) | Largest force (eV/Å) |
| --- | --- | --- | --- | --- | --- | --- | --- | --- |
| VASP | r2scan+rvv10 (spin) | 500 | Cu4Fe4O8 | 16.967 | 9 | −165.31494 |  | 0.3544 |
| VASP | r2scan+rvv10 (spin) | 600 | Cu4Fe4O8 | 11.147 | 15 | −168.69246 | 0.153 | 0.9992 |
| VASP | r2scan+rvv10 (spin) | 600 | Cu4Fe4O8 | 11.232 | 20 | −169.11288 | −0.103 | 0.0012 |
| VASP | r2scan+rvv10 (spin) | 600 | Cu4Fe4O8 | 11.215 | 20 | −169.11303 | 0.020 | 0.0030 |
| VASP | r2scan+rvv10 (spin) | 600 | Cu4Fe4O8 | 11.215 | 38 | −169.11235 | 0.030 | 0.0021 |
| VASP | r2scan+rvv10 (spin) | 500 | Cu4Fe4O8 | 14.992 | 9 | −161.12331 |  | 2.9208 |
| VASP | r2scan+rvv10 (spin) | 600 | Cu4Fe4O8 | 10.667 | 9 | −165.24925 | −0.462 | 0.2062 |
| VASP | r2scan+rvv10 (spin) | 600 | Cu4Fe4O8 | 11.247 | 12 | −167.49144 | 0.026 | 0.0254 |
| VASP | r2scan+rvv10 (spin) | 600 | Cu4Fe4O8 | 11.239 | 18 | −167.49642 | −0.056 | 0.0079 |
| VASP | r2scan+rvv10 (spin) | 600 | Cu4Fe4O8 | 11.239 | 32 | −167.49730 | −0.031 | 0.0030 |
| VASP | r2scan+rvv10 | 500 | Cu4Fe4O8 | 11.215 | 18 | −163.28643 |  | 1.4595 |
| VASP | r2scan+rvv10 (spin) | 500 | Cu4Fe4O8 | 11.215 | 18 | −168.87244 |  | 0.0397 |
| VASP | r2scan+rvv10 (spin) | 500 | Cu4Fe4O8 | 11.215 | 18 | −168.96281 |  | 0.1953 |
| VASP | r2scan+rvv10 (spin) | 500 | Cu4Fe4O8 | 11.215 | 18 | −168.93019 |  | 0.0705 |
| VASP | r2scan+rvv10 (spin) | 500 | Cu8Fe8O16 | 11.215 | 12 | −337.96083 |  | 0.2123 |
| VASP | r2scan+rvv10 (spin) | 500 | Cu4Fe4O8 | 11.215 | 20 | −168.87315 |  | 0.0395 |
| VASP | r2scan+rvv10 (spin) | 500 | Cu8Fe8O16 | 11.215 | 16 | −337.92448 |  | 0.1912 |
| VASP | r2scan+rvv10 (spin) | 500 | Cu4Fe4O8 | 11.215 | 22 | −168.87037 |  | 0.0303 |
| VASP | r2scan+rvv10 (spin) | 500 | Cu4Fe4O8 | 11.215 | 18 | −168.97570 |  | 0.1910 |
| VASP | r2scan+rvv10 (spin) | 500 | Cu8Fe8O16 | 11.215 | 16 | −337.96918 |  | 0.2147 |
| VASP | r2scan+rvv10 (spin) | 500 | Cu4Fe4O8 | 11.215 | 22 | −168.87256 |  | 0.0333 |
| VASP | r2scan+rvv10 (spin) | 500 | Cu8Fe8O16 | 11.215 | 12 | −337.98032 |  | 0.1785 |
| VASP | r2scan+rvv10 (spin) | 500 | Cu4Fe4O8 | 11.215 | 20 | −168.87358 |  | 0.0330 |
| VASP | r2scan+rvv10 (spin) | 500 | Cu8Fe8O16 | 11.215 | 12 | −337.98927 |  | 0.2074 |
| VASP | r2scan+rvv10 (spin) | 500 | Cu8Fe8O16 | 11.215 | 10 | −337.91421 |  | 0.2043 |
| VASP | r2scan+rvv10 (spin) | 500 | Cu8Fe8O16 | 11.215 | 16 | −337.89894 |  | 0.2005 |
| VASP | r2scan+rvv10 (spin) | 500 | Cu8Fe8O16 | 11.215 | 12 | −337.94676 |  | 0.1942 |
| VASP | r2scan+rvv10 (spin) | 500 | Cu8Fe8O16 | 11.215 | 10 | −337.95517 |  | 0.1938 |
| VASP | r2scan+rvv10 (spin) | 500 | Cu4Fe4O8 | 11.215 | 21 | −168.93321 |  | 0.2071 |
| VASP | r2scan+rvv10 (spin) | 600 | Cu4Fe4O8 | 11.215 | 32 | −169.11191 | 0.024 | 0.0031 |
| VASP | r2scan+rvv10 (spin) | 600 | Cu8Fe8O16 | 11.207 | 12 | −338.52809 | −0.055 | 0.0065 |
| VASP | r2scan+rvv10 (spin) | 600 | Cu8Fe8O16 | 11.198 | 12 | −338.52864 | −0.082 | 0.0011 |
| VASP | r2scan+rvv10 (spin) | 600 | Cu4Fe4O8 | 11.209 | 20 | −169.24156 | 0.037 | 0.0099 |
| VASP | r2scan+rvv10 (spin) | 600 | Cu4Fe4O8 | 11.203 | 20 | −169.24187 | −0.034 | 0.0013 |
| VASP | r2scan+rvv10 (spin) | 600 | Cu8Fe8O16 | 11.186 | 16 | −338.48315 | 0.010 | 0.0141 |
| VASP | r2scan+rvv10 (spin) | 600 | Cu8Fe8O16 | 11.205 | 16 | −338.48586 | −0.063 | 0.0018 |
| VASP | r2scan+rvv10 (spin) | 600 | Cu8Fe8O16 | 11.195 | 18 | −338.51522 | −0.002 | 0.0150 |
| VASP | r2scan+rvv10 (spin) | 600 | Cu8Fe8O16 | 11.186 | 18 | −338.51278 | −0.004 | 0.0013 |
| VASP | r2scan+rvv10 | 600 | Cu4Fe4O8 | 9.692 | 20 | −165.71418 | −0.114 | 0.0067 |
| VASP | r2scan+rvv10 | 600 | Cu4Fe4O8 | 9.692 | 36 | −165.70816 | 0.029 | 0.0038 |
| VASP | r2scan+rvv10 (spin) | 600 | Cu8Fe8O16 | 11.196 | 22 | −338.52854 | −0.024 | 0.0102 |
| VASP | r2scan+rvv10 (spin) | 600 | Cu4Fe4O8 | 11.205 | 38 | −169.24128 | −0.078 | 0.0032 |
| VASP | r2scan+rvv10 (spin) | 600 | Cu8Fe8O16 | 11.208 | 28 | −338.48509 | 0.038 | 0.0022 |
| VASP | r2scan+rvv10 (spin) | 600 | Cu8Fe8O16 | 11.193 | 34 | −338.51398 | −0.066 | 0.0058 |
| VASP | r2scan+rvv10 (spin) | 500 | Cu8Fe8O16 | 11.196 | 12 | −337.67628 |  | 0.3026 |
| VASP | r2scan+rvv10 | 500 | Cu4Fe4O8 | 11.239 | 24 | −158.51325 |  | 1.4454 |
| VASP | r2scan+rvv10 (spin) | 500 | Cu4Fe4O8 | 11.239 | 24 | −167.26460 |  | 0.0271 |
| VASP | r2scan+rvv10 (spin) | 500 | Cu4Fe4O8 | 11.239 | 24 | −167.42269 |  | 0.2936 |
| VASP | r2scan+rvv10 (spin) | 500 | Cu4Fe4O8 | 11.239 | 24 | −167.26458 |  | 0.0229 |
| VASP | r2scan+rvv10 (spin) | 500 | Cu4Fe4O8 | 11.239 | 24 | −167.42268 |  | 0.2949 |
| VASP | r2scan+rvv10 (spin) | 500 | Cu4Fe4O8 | 11.239 | 24 | −167.25420 |  | 0.0189 |
| VASP | r2scan+rvv10 (spin) | 600 | Cu4Fe4O8 | 11.234 | 60 | −167.50077 | −0.020 | 0.0053 |
| VASP | r2scan+rvv10 (spin) | 600 | Cu4Fe4O8 | 11.219 | 32 | −167.69701 | 0.080 | 0.0054 |
| VASP | r2scan+rvv10 (spin) | 600 | Cu4Fe4O8 | 11.222 | 32 | −167.69721 | 0.044 | 0.0008 |
| VASP | r2scan+rvv10 (spin) | 600 | Cu4Fe4O8 | 11.222 | 60 | −167.69633 | 0.025 | 0.0050 |
| VASP | r2scan+rvv10 (spin) | 500 | Cu4Fe4O8 | 14.992 | 22 | −161.12304 |  | 2.9199 |
| VASP | r2scan+rvv10 (spin) | 500 | Cu4Fe4O8 | 14.992 | 22 | −161.14192 |  | 2.9001 |
| VASP | r2scan+rvv10 (spin) | 500 | Cu4Fe4O8 | 14.992 | 22 | −161.10897 |  | 2.9243 |
| VASP | r2scan+rvv10 (spin) | 500 | Cu4Fe4O8 | 14.992 | 22 | −161.12301 |  | 2.9211 |
| VASP | r2scan+rvv10 (spin) | 500 | Cu2O2 | 10.677 | 42 | −35.73753 |  | 0.0055 |
| VASP | r2scan+rvv10 (spin) | 600 | Cu2O2 | 10.638 | 57 | −35.72753 | −0.049 | 0.0028 |
| VASP | r2scan+rvv10 | 500 | Cu2O2 | 10.638 | 86 | −35.61277 |  | 0.0047 |
| VASP | r2scan+rvv10 (spin) | 500 | Cu2O2 | 10.638 | 86 | −35.73979 |  | 0.0046 |
| VASP | r2scan+rvv10 (spin) | 500 | Cu2O2 | 10.638 | 86 | −35.78829 |  | 0.0045 |
| VASP | r2scan+rvv10 (spin) | 500 | Cu4O4 | 10.638 | 48 | −71.57899 |  | 0.0021 |
| VASP | r2scan+rvv10 (spin) | 500 | Cu4O4 | 10.638 | 48 | −71.57279 |  | 0.0023 |
| VASP | r2scan+rvv10 (spin) | 500 | Cu4O4 | 10.638 | 50 | −71.60525 |  | 0.1669 |
| VASP | r2scan+rvv10 (spin) | 500 | Cu2O2 | 10.638 | 95 | −35.73916 |  | 0.0037 |
| VASP | r2scan+rvv10 (spin) | 500 | Cu8O8 | 10.638 | 24 | −143.19532 |  | 0.0030 |
| VASP | r2scan+rvv10 (spin) | 500 | Cu4O4 | 10.638 | 44 | −71.63943 |  | 0.0031 |
| VASP | r2scan+rvv10 (spin) | 500 | Cu2O2 | 10.638 | 88 | −35.73871 |  | 0.0046 |
| VASP | r2scan+rvv10 (spin) | 600 | Cu4O4 | 10.656 | 21 | −71.61366 | 0.118 | 0.0061 |
| VASP | r2scan+rvv10 | 600 | Cu2O2 | 10.624 | 57 | −35.60777 | −0.077 | 0.0116 |
| VASP | r2scan+rvv10 (spin) | 600 | Cu4O4 | 10.656 | 58 | −71.61346 | −0.019 | 0.0073 |
| VASP | r2scan+rvv10 | 600 | Cu2O2 | 10.624 | 728 | −35.60752 | −0.065 | 0.0120 |
| VASP | r2scan+rvv10 (spin) | 500 | Fe4O6 | 10.229 | 13 | −111.10627 |  | 0.0813 |
| VASP | r2scan+rvv10 (spin) | 600 | Fe4O6 | 10.246 | 13 | −111.38241 | 0.034 | 0.0098 |
| VASP | r2scan+rvv10 (spin) | 600 | Fe4O6 | 10.246 | 32 | −111.38109 | 0.055 | 0.0086 |
| VASP | r2scan+rvv10 | 500 | Fe4O6 | 10.246 | 16 | −105.29648 |  | 0.7255 |
| VASP | r2scan+rvv10 (spin) | 500 | Fe4O6 | 10.246 | 16 | −111.11300 |  | 0.0346 |
| VASP | r2scan+rvv10 (spin) | 500 | Fe4O6 | 10.246 | 16 | −112.62834 |  | 0.1561 |
| VASP | r2scan+rvv10 (spin) | 500 | Fe4O6 | 10.246 | 16 | −112.04522 |  | 0.2170 |
| VASP | r2scan+rvv10 (spin) | 500 | Fe4O6 | 10.246 | 16 | −111.85768 |  | 0.4342 |
| VASP | r2scan+rvv10 (spin) | 500 | Fe8O12 | 10.246 | 20 | −223.94568 |  | 0.2150 |
| VASP | r2scan+rvv10 (spin) | 500 | Fe8O12 | 10.246 | 20 | −224.32247 |  | 0.3780 |
| VASP | r2scan+rvv10 (spin) | 600 | Fe4O6 | 9.866 | 6 | −113.00784 | 0.116 | 0.0030 |
| VASP | r2scan+rvv10 (spin) | 500 | Cu4Fe4O8 | 11.876 | 12 | −167.03686 |  | 0.1592 |
| VASP | r2scan+rvv10 (spin) | 600 | Cu4Fe4O8 | 11.239 | 18 | −167.49634 | 0.058 | 0.0057 |
| VASP | r2scan+rvv10 (spin) | 500 | Cu4Fe4O8 | 11.222 | 12 | −167.22851 |  | 0.3462 |
| VASP | r2scan+rvv10 (spin) | 600 | Cu4Fe4O8 | 11.241 | 18 | −167.49645 | −0.035 | 0.0063 |
| VASP | r2scan+rvv10 (spin) | 600 | Cu4Fe4O8 | 11.222 | 60 | −167.69632 | 0.053 | 0.0087 |
| VASP | r2scan+rvv10 (spin) | 500 | Fe1Cu1O2 | 10.109 | 28 | −41.78725 |  | 2.4039 |
| VASP | r2scan+rvv10 (spin) | 600 | Fe1Cu1O2 | 11.198 | 35 | −42.27969 | 0.134 | 0.0027 |
| VASP | r2scan+rvv10 (spin) | 600 | Fe1Cu1O2 | 11.198 | 60 | −42.27949 | 0.143 | 0.0045 |
| VASP | r2scan+rvv10 | 500 | Fe1Cu1O2 | 11.198 | 35 | −40.82395 |  | 1.4834 |
| VASP | r2scan+rvv10 (spin) | 500 | Fe1Cu1O2 | 11.198 | 35 | −42.21929 |  | 0.0224 |
| VASP | r2scan+rvv10 (spin) | 500 | Fe2Cu2O4 | 11.198 | 46 | −84.48324 |  | 0.2191 |
| VASP | r2scan+rvv10 (spin) | 500 | Fe2Cu2O4 | 11.198 | 20 | −84.46056 |  | 0.0372 |
| VASP | r2scan+rvv10 (spin) | 500 | Fe2Cu2O4 | 11.198 | 42 | −84.47647 |  | 0.2225 |
| VASP | r2scan+rvv10 (spin) | 500 | Fe4Cu4O8 | 11.198 | 21 | −168.96350 |  | 0.2166 |
| VASP | r2scan+rvv10 (spin) | 600 | Fe2Cu2O4 | 11.201 | 18 | −84.61780 | 0.092 | 0.0016 |
| VASP | r2scan+rvv10 (spin) | 500 | Fe2Cu2O4 | 11.341 | 14 | −84.41797 |  | 0.0504 |
| VASP | r2scan+rvv10 (spin) | 600 | Fe2Cu2O4 | 11.221 | 14 | −84.55364 | −0.128 | 0.0070 |
| VASP | r2scan+rvv10 (spin) | 600 | Fe2Cu2O4 | 11.221 | 42 | −84.55598 | −0.100 | 0.0076 |
| VASP | r2scan+rvv10 | 500 | Fe2Cu2O4 | 11.221 | 20 | −81.62460 |  | 1.4596 |
| VASP | r2scan+rvv10 (spin) | 500 | Fe2Cu2O4 | 11.221 | 20 | −84.43507 |  | 0.0235 |
| VASP | r2scan+rvv10 (spin) | 500 | Fe2Cu2O4 | 11.221 | 20 | −84.46365 |  | 0.0586 |
| VASP | r2scan+rvv10 (spin) | 500 | Fe4Cu4O8 | 11.221 | 26 | −168.95867 |  | 0.2059 |
| VASP | r2scan+rvv10 (spin) | 500 | Fe4Cu4O8 | 11.221 | 26 | −168.97169 |  | 0.2012 |
| VASP | r2scan+rvv10 (spin) | 600 | Fe4Cu4O8 | 11.198 | 12 | −169.23463 | −0.151 | 0.0011 |
| VASP | r2scan+rvv10 (spin) | 500 | Fe1Cu1O2 | 11.334 | 30 | −42.20337 |  | 0.0835 |
| VASP | r2scan+rvv10 (spin) | 600 | Fe1Cu1O2 | 11.220 | 30 | −42.27646 | −0.083 | 0.0123 |
| VASP | r2scan+rvv10 (spin) | 600 | Fe1Cu1O2 | 11.220 | 139 | −42.27987 | −0.104 | 0.0113 |
| VASP | r2scan+rvv10 | 500 | Fe1Cu1O2 | 11.220 | 61 | −40.81565 |  | 1.4899 |
| VASP | r2scan+rvv10 (spin) | 500 | Fe1Cu1O2 | 11.220 | 61 | −42.21803 |  | 0.0250 |
| VASP | r2scan+rvv10 (spin) | 500 | Fe2Cu2O4 | 11.220 | 33 | −84.48398 |  | 0.2168 |
| VASP | r2scan+rvv10 (spin) | 500 | Fe2Cu2O4 | 11.220 | 33 | −84.45903 |  | 0.0425 |
| VASP | r2scan+rvv10 (spin) | 500 | Fe2Cu2O4 | 11.220 | 62 | −84.47467 |  | 0.2217 |
| VASP | r2scan+rvv10 (spin) | 500 | Fe1Cu1O2 | 11.220 | 69 | −42.21882 |  | 0.0277 |
| VASP | r2scan+rvv10 (spin) | 500 | Fe2Cu2O4 | 11.220 | 31 | −84.47608 |  | 0.2164 |
| VASP | r2scan+rvv10 (spin) | 500 | Fe4Cu4O8 | 11.220 | 22 | −168.96796 |  | 0.2140 |
| VASP | r2scan+rvv10 (spin) | 500 | Fe1Cu1O2 | 11.220 | 72 | −42.21906 |  | 0.0294 |
| VASP | r2scan+rvv10 (spin) | 500 | Fe2Cu2O4 | 11.220 | 62 | −84.47655 |  | 0.2165 |
| VASP | r2scan+rvv10 (spin) | 500 | Fe1Cu1O2 | 11.220 | 69 | −42.21949 |  | 0.0290 |
| VASP | r2scan+rvv10 (spin) | 600 | Fe2Cu2O4 | 11.213 | 18 | −84.61784 | 0.141 | 0.0020 |
| VASP | r2scan+rvv10 | 600 | Fe1Cu1O2 | 9.655 | 30 | −41.40042 | 0.017 | 0.0063 |
| VASP | r2scan+rvv10 | 600 | Fe1Cu1O2 | 9.663 | 57 | −41.40015 | −0.014 | 0.0083 |
